# Powder patterns and thermal motion: ErAs3O9, polymorph S6

DFT here is VASP in r²SCAN+rVV10.

The nominal charges in ErAs3O9 are Er +3, As +5 and O -2.

Conventional cell of polymorph S6 at 300 K, from DFT's static cell and the learned potential's expansion by zero-point and thermal motion together
| Space group | a (Å) | b | c | α (°) | β | γ |
| --- | --- | --- | --- | --- | --- | --- |
| P-3m1 | 8.383 | 8.383 | 9.735 | 90.0 | 90.0 | 120.0 |

Its highest X-ray peaks from 2θ = 3.1° to 70°, simulated for a wavelength of 1.5406 Å and lines 0.12° wide, each given by the reflection that adds the most at its top, and how far the learned potential's own cell would shift that
| h k l | d (Å) | 2θ (°) | Peak's height (highest = 100) | Shift in 2θ (°) |
| --- | --- | --- | --- | --- |
| 0 0 1 | 9.735 | 9.08 | 16 | −0.07 |
| 1 1 2 | 3.176 | 28.07 | 100 | −0.01 |
| 3 0 0 | 2.420 | 37.12 | 32 | 0.19 |
| 2 2 2 | 1.925 | 47.18 | 21 | 0.15 |
| 3 0 4 | 1.716 | 53.34 | 40 | −0.06 |
| 4 1 2 | 1.506 | 61.51 | 20 | 0.26 |

Mean square displacements in S6 at 300 K, in the learned potential (Å²)
| O | As | Er |
| --- | --- | --- |
| 0.0056 | 0.0037 | 0.0049 |

Limits and warnings
Texture, absorption, anomalous scattering and diffuse scattering are left out.
No separate long-range electric term is added to the phonons, so the splitting of longitudinal from transverse optical modes is missing at Γ and rough near it.
